# Phonons of KV2AgO6 in DFT: K3RbV8Ag3AuO24

Calculated with VASP (r²SCAN+rVV10) and phonopy.

## The displacements

| Run | Atom | Displacement (Å) | Energy above the undisplaced cell (meV) | Restoring force over displacement (eV/Å²) | Electronic steps |
| --- | --- | --- | --- | --- | --- |
| 1 | O 1 | −0.0172 0.0000 −0.0102 | 2.89 | 9.722 | 13 |
| 2 | O 1 | 0.0023 0.0173 −0.0098 | 5.90 | 25.149 | 13 |
| 3 | O 1 | 0.0023 −0.0173 −0.0098 | 1.80 | 4.742 | 13 |
| 4 | O 17 | −0.0172 0.0000 −0.0102 | 7.71 | 34.689 | 13 |
| 5 | O 17 | 0.0023 0.0173 −0.0098 | 1.81 | 4.834 | 13 |
| 6 | O 17 | 0.0023 −0.0173 −0.0098 | 1.90 | 4.624 | 13 |
| 7 | O 33 | −0.0172 0.0000 −0.0102 | 2.63 | 8.560 | 13 |
| 8 | O 33 | 0.0023 0.0173 −0.0098 | 6.54 | 28.519 | 13 |
| 9 | O 33 | 0.0023 −0.0173 −0.0098 | 5.61 | 23.341 | 13 |
| 10 | K 49 | 0.0023 0.0173 −0.0098 | 1.53 | 3.549 | 13 |
| 11 | K 49 | −0.0172 0.0000 −0.0102 | 1.43 | 2.812 | 13 |
| 12 | V 57 | −0.0172 0.0000 −0.0102 | 11.09 | 50.849 | 13 |
| 13 | V 57 | 0.0023 0.0173 −0.0098 | 11.45 | 52.687 | 13 |
| 14 | V 57 | 0.0023 −0.0173 −0.0098 | 9.56 | 44.799 | 13 |
| 15 | Ag 73 | 0.0023 0.0173 −0.0098 | 1.62 | 3.995 | 13 |
| 16 | Ag 73 | −0.0172 0.0000 −0.0102 | 1.79 | 4.648 | 13 |
| 17 | O 1 | 0.0172 −0.0000 0.0102 | 2.71 | 9.634 | 13 |
| 18 | O 1 | −0.0023 −0.0173 0.0098 | 5.79 | 24.679 | 13 |
| 19 | O 1 | −0.0023 0.0173 0.0098 | 1.80 | 4.639 | 13 |
| 20 | O 17 | 0.0172 −0.0000 0.0102 | 7.22 | 31.418 | 13 |
| 21 | O 17 | −0.0023 −0.0173 0.0098 | 1.84 | 4.741 | 13 |
| 22 | O 17 | −0.0023 0.0173 0.0098 | 1.65 | 4.537 | 13 |
| 23 | O 33 | 0.0172 −0.0000 0.0102 | 2.50 | 8.448 | 13 |
| 24 | O 33 | −0.0023 −0.0173 0.0098 | 7.08 | 31.027 | 13 |
| 25 | O 33 | −0.0023 0.0173 0.0098 | 5.21 | 22.145 | 13 |
| 26 | K 49 | −0.0023 −0.0173 0.0098 | 1.61 | 3.539 | 13 |
| 27 | V 57 | 0.0172 −0.0000 0.0102 | 11.57 | 54.053 | 13 |
| 28 | V 57 | −0.0023 −0.0173 0.0098 | 10.97 | 50.877 | 13 |
| 29 | V 57 | −0.0023 0.0173 0.0098 | 10.01 | 44.503 | 13 |
| 30 | Ag 73 | −0.0023 −0.0173 0.0098 | 1.68 | 3.924 | 13 |
| 31 | K 49 | 0.0172 −0.0000 0.0102 | 1.43 | 2.813 | 13 |
| 32 | Ag 73 | 0.0172 −0.0000 0.0102 | 1.79 | 4.647 | 13 |

## The run that the report quotes

```
DAV:   7    -0.924027012102E+03    0.52091E-03   -0.88255E-03 13296   0.844E-01    0.151E-01
DAV:   8    -0.924027231659E+03   -0.21956E-03   -0.28363E-03 13496   0.278E-01    0.813E-02
DAV:   9    -0.924027325848E+03   -0.94189E-04   -0.98101E-04 13360   0.151E-01    0.325E-02
DAV:  10    -0.924027353114E+03   -0.27266E-04   -0.34326E-04 10536   0.104E-01    0.154E-02
DAV:  11    -0.924027362349E+03   -0.92343E-05   -0.13247E-04 10216   0.644E-02    0.751E-03
DAV:  12    -0.924027366445E+03   -0.40967E-05   -0.53421E-05  9000   0.331E-02    0.456E-03
DAV:  13    -0.924027368301E+03   -0.18555E-05   -0.19664E-05  6368   0.249E-02
   1 F= -.92402737E+03 E0= -.92402737E+03  d E =-.855604E-66
```

```
  FREE ENERGIE OF THE ION-ELECTRON SYSTEM (eV)
  ---------------------------------------------------
  free  energy   TOTEN  =      -924.02736830 eV

  energy  without entropy=     -924.02736830  energy(sigma->0) =     -924.02736830
 POSITION                                       TOTAL-FORCE (eV/Angst)
 -----------------------------------------------------------------------------------
      1.00870     -0.16149    -11.26947         0.000941      0.000272     -0.002325
     -0.28450     -0.16149     -5.67279         0.002053     -0.002310      0.005153
     -4.30244      4.76922    -11.24143         0.004891     -0.003876      0.009067
     -4.30244     -5.09219    -11.24143         0.004983      0.001618     -0.001790
     -7.75140      0.16149     -5.46448        -0.001961      0.010178     -0.019551
     -6.45821      0.16149    -11.06116         0.054401     -0.005965      0.012643
     -2.44026     -4.76922     -5.49252        -0.005691     -0.001110     -0.001230
     -2.44026      5.09219     -5.49252        -0.004555      0.001249     -0.002434
     -5.81161     -0.16149    -13.85949         0.090415      0.060968      0.118602
     -7.10481     -0.16149     -8.26282        -0.003509     -0.002821     -0.007231
     -1.79366      4.76922     -8.29086        -0.004139     -0.001116     -0.003129
     -1.79366     -5.09219     -8.29086        -0.005674     -0.001729     -0.001292
     -0.93109      0.16149     -2.87445         0.002274      0.003220      0.005553
      0.36210      0.16149     -8.47113        -0.004940     -0.004826     -0.006363
     -4.94904     -4.76922     -8.44309         0.006343      0.000729      0.001280
     -4.94904      5.09219     -8.44309         0.003815     -0.001077      0.001192
     -3.88810      0.84637    -12.04748         0.665734      0.024965      0.159378
     -5.18129      0.84637     -6.45080         0.001804      0.004535      0.004169
      0.12985      5.77708     -6.47884        -0.003503      0.003488      0.003741
      0.12985     -4.08433     -6.47884        -0.002561      0.003235      0.004578
     -2.85460     -0.84637     -4.68647         0.000982     -0.004312     -0.004437
     -1.56141     -0.84637    -10.28315        -0.012949     -0.001717     -0.011165
     -6.87255     -5.77708    -10.25511         0.004401     -0.002021     -0.006373
     -6.87255      4.08433    -10.25511         0.008858     -0.002682     -0.000192
     -2.20801     -9.01503     -7.48481        -0.013164      0.003494     -0.003186
     -2.20801      0.84637     -7.48481        -0.003512      0.003885     -0.004805
     -7.51915     -4.08433     -7.45677         0.003153      0.005919     -0.004824
     -6.22596     -4.08433    -13.05345         0.006233      0.002693     -0.002877
     -4.53470      9.01503     -9.24914         0.021103     -0.001937      0.010437
     -4.53470     -0.84637     -9.24914         0.007360     -0.004689      0.002401
      0.77645      4.08433     -9.27718        -0.007688     -0.002379      0.002694
     -0.51675      4.08433     -3.68050        -0.001730     -0.003772      0.004955
     -1.98373      7.32041     -7.19889         0.003402      0.006460      0.001083
     -1.98373     -2.54100     -7.19889         0.002244      0.006269      0.001032
     -6.00168      2.38970    -12.76753         0.148667     -0.187966      0.087854
     -7.29487      2.38970     -7.17085         0.001665      0.009575     -0.000026
     -4.75898     -7.32041     -9.53506         0.000788     -0.008966      0.001868
     -4.75898      2.54100     -9.53506         0.004940     -0.026479     -0.006540
     -0.74103     -2.38970     -3.96642        -0.002735     -0.007169     -0.001353
      0.55217     -2.38970     -9.56310        -0.005793     -0.003727     -0.003517
     -4.11238     -2.54100    -12.33340         0.002504      0.017585      0.003087
     -5.40557     -2.54100     -6.73672        -0.001718      0.006397     -0.002088
     -0.09443      2.38970     -6.76476        -0.008025      0.004343     -0.002035
     -0.09443     -7.47170     -6.76476        -0.005101      0.003310     -0.003640
     -2.63033      2.54100     -4.40055         0.001956     -0.006748      0.001850
     -1.33713      2.54100     -9.99723        -0.002634     -0.013034     -0.002761
     -6.64827     -2.38970     -9.96919         0.002280     -0.005416      0.000782
     -6.64827      7.47170     -9.96919        -0.003210     -0.019319     -0.003124
     -3.69465     -6.87355     -6.96781         0.009136      0.016612     -0.003974
     -3.69465      2.98786     -6.96781         0.000166      0.001862      0.001402
      0.32330     -1.94284     -1.39917         0.000861      0.003052      0.001611
      1.61649     -1.94284     -6.99584         0.005416      0.013930     -0.003114
     -3.04805      6.87355     -9.76614        -0.000969     -0.001300     -0.000798
     -3.04805     -2.98786     -9.76614         0.000294     -0.004501      0.001550
      2.26309      1.94284     -9.79418         0.009284     -0.011498      0.019421
      0.96990      1.94284     -4.19751         0.000696     -0.003353     -0.003426
     -5.48369      0.86372    -12.40244        -0.989971      0.105877     -0.453116
     -6.79408      0.86372     -6.81598        -0.003882     -0.014863      0.005239
     -1.48294      5.79442     -6.84402         0.005267     -0.011666     -0.004085
     -1.48294     -4.06699     -6.84402         0.004377     -0.008386     -0.006104
     -1.24181     -0.86372     -4.32129        -0.001284      0.010503      0.001965
      0.05138     -0.86372     -9.91797         0.012340      0.013378      0.018484
     -5.25976     -5.79442     -9.88993        -0.010214      0.009805      0.008223
     -5.25976      4.06699     -9.88993        -0.014554      0.027401     -0.003743
     -0.59522     -8.99769     -7.11963         0.010225     -0.010340      0.009372
     -0.59522      0.86372     -7.11963         0.010482     -0.006180      0.005364
     -5.90636     -4.06699     -7.09159        -0.008669     -0.010213      0.002537
     -4.61317     -4.06699    -12.68827        -0.009215     -0.015134      0.003905
     -6.14749      8.99769     -9.61432        -0.035846      0.036451      0.048174
     -6.14749     -0.86372     -9.61432        -0.009542      0.007636      0.002789
     -0.83634      4.06699     -9.64235         0.008784      0.015630     -0.002022
     -2.12954      4.06699     -4.04568         0.003689      0.009788     -0.006329
     -2.40146     -0.94126    -12.56448         0.020999     -0.022349     -0.007719
     -3.69465     -0.94126     -6.96781        -0.000331      0.001465      0.001440
      1.61649      3.98944     -6.99584         0.009064     -0.009474     -0.000939
      1.61649     -5.87196     -6.99584         0.000374      0.001292      0.000491
     -4.34125      0.94126     -4.16947        -0.000169     -0.001930     -0.003552
     -3.04805      0.94126     -9.76614         0.018541      0.001504      0.031773
      0.96990     -3.98944     -4.19751         0.000110     -0.002271      0.000428
      0.96990      5.87196     -4.19751         0.001143      0.000049     -0.000362
 -----------------------------------------------------------------------------------
    total drift:                                0.013506      0.000530      0.003488
```

## Frequencies at the wave vectors that the supercell holds, in THz

(0.500, 0.500, 0.000): 0.99 1.37 1.67 1.70 2.19 2.26 2.42 2.53 2.80 2.87 2.91 3.05 3.30 3.56 3.77 4.16 4.24 4.24 4.57 4.77 5.33 5.65 5.79 5.87 6.22 6.25 6.34 6.35 6.81 6.94 7.05 7.06 8.06 8.47 8.47 8.70 9.78 10.10 10.22 10.45 10.89 10.93 11.08 11.11 15.62 15.62 16.22 16.27 23.08 23.40 23.51 24.04 27.20 27.37 27.77 27.82 27.99 28.11 28.20 28.52

(0.000, 0.500, 0.500): 1.31 1.35 1.87 2.03 2.06 2.16 2.18 2.70 2.79 2.84 2.91 2.98 3.35 3.44 3.48 3.95 4.01 4.07 4.14 4.60 4.60 4.61 5.15 5.39 5.62 5.74 6.59 6.89 6.93 6.95 6.98 7.41 7.56 7.65 9.57 9.59 9.74 10.17 10.29 10.45 10.86 11.12 11.30 11.55 15.22 15.72 16.59 16.84 20.25 20.25 24.10 25.10 26.69 26.86 27.24 27.53 28.21 28.28 28.67 29.60

Further known sources of error: the phonons' missing dipole–dipole term.
